# Phonons of ZnS in DFT: Zn5SbSe4SCl3

Calculated with VASP (r²SCAN+rVV10) and phonopy.

## The displacements

| Run | Atom | Displacement (Å) | Energy above the undisplaced cell (meV) | Restoring force over displacement (eV/Å²) | Electronic steps |
| --- | --- | --- | --- | --- | --- |
| 1 | S 1 | 0.0107 0.0053 −0.0160 | 2.02 | 10.000 | 14 |
| 2 | Zn 21 | 0.0107 0.0053 −0.0160 | 1.53 | 7.238 | 12 |
| 3 | S 1 | −0.0107 −0.0053 0.0160 | 2.10 | 10.356 | 11 |
| 4 | Zn 21 | −0.0107 −0.0053 0.0160 | 1.41 | 7.047 | 14 |

## The run that the report quotes

```
DAV:   5    -0.365050822385E+03   -0.25974E-04   -0.23695E-02   656   0.329E+00    0.108E-01
DAV:   6    -0.365051246796E+03   -0.42441E-03   -0.80778E-03   600   0.104E+00    0.800E-02
DAV:   7    -0.365051554808E+03   -0.30801E-03   -0.22530E-03   504   0.129E+00    0.102E-01
DAV:   8    -0.365051025956E+03    0.52885E-03   -0.15358E-03   592   0.173E+00    0.713E-02
DAV:   9    -0.365051136930E+03   -0.11097E-03   -0.10506E-03   736   0.411E-01    0.272E-02
DAV:  10    -0.365051153052E+03   -0.16122E-04   -0.14611E-04   664   0.939E-02    0.323E-02
DAV:  11    -0.365051154173E+03   -0.11210E-05   -0.24433E-06   368   0.308E-02
   1 F= -.36505115E+03 E0= -.36505115E+03  d E =-.136764E-19
```

```
  FREE ENERGIE OF THE ION-ELECTRON SYSTEM (eV)
  ---------------------------------------------------
  free  energy   TOTEN  =      -365.05115417 eV

  energy  without entropy=     -365.05115417  energy(sigma->0) =     -365.05115417
 POSITION                                       TOTAL-FORCE (eV/Angst)
 -----------------------------------------------------------------------------------
      6.70110      4.02173     -6.69575         0.112449      0.058285     -0.163936
     12.08122     -1.34236     -6.71179        -0.001448      0.006989      0.006791
     12.08122      1.34236     -4.02707        -0.000217     -0.001170      0.001189
      6.71179     -4.02707     -4.02707        -0.000107     -0.010612      0.012075
      6.71179     -1.34236     -1.34236        -0.000665     -0.000766      0.000779
     12.08122      4.02707     -6.71179        -0.001014      0.000475     -0.000683
      9.39650      4.02707     -4.02707         0.005059      0.000394      0.002721
      4.02707     -1.34236     -4.02707         0.000487      0.000390     -0.000307
      4.02707      1.34236     -1.34236        -0.013234      0.000497      0.012846
      4.02707      4.02707      1.34236        -0.007495     -0.008462     -0.002540
      9.39650      9.39650     -4.02707        -0.006008     -0.006922      0.000497
      9.39650     -4.02707     -6.71179        -0.012815     -0.002626      0.013074
      6.71179     -1.34236     -6.71179        -0.000842     -0.001131      0.000819
      6.71179      1.34236     -4.02707        -0.004646     -0.009586      0.010324
      6.71179      4.02707     -1.34236        -0.000443     -0.000601      0.001219
      9.39650     -1.34236     -4.02707         0.000467      0.000210      0.001119
      9.39650      1.34236     -1.34236         0.003962     -0.000251      0.000712
      4.02707     -4.02707     -1.34236        -0.003323      0.004623     -0.000205
      6.71179      6.71179      1.34236        -0.002975      0.003899      0.004799
      9.39650      1.34236     -6.71179        -0.001395      0.002749     -0.000171
      8.05414      5.36943     -5.36943        -0.002241      0.000126      0.008237
      8.05415      8.05415     -2.68472        -0.002207     -0.003124     -0.001243
      8.05415     -5.36943     -5.36943         0.000663      0.007401     -0.007139
      8.05415     -2.68471     -2.68472         0.001217      0.000196     -0.003413
      8.05415      0.00000     -0.00000         0.000913     -0.001181      0.001545
      8.05414     -2.68472     -8.05414         0.003134      0.000507      0.003947
      5.36943     -2.68471     -5.36943        -0.002697      0.000623     -0.002355
      5.36943     -0.00000     -2.68471         0.005745      0.000032     -0.000211
      5.36943      2.68472     -0.00000         0.001729     -0.002453      0.002415
     10.73886      8.05414     -5.36943        -0.001419      0.004872      0.001955
      5.36943      2.68472     -5.36943        -0.048875     -0.050805      0.048884
      5.36943      5.36943     -2.68472        -0.000402     -0.001076     -0.002745
      8.05415      0.00000     -5.36943        -0.002384     -0.002184      0.002919
      8.05415      2.68471     -2.68472        -0.002430      0.003322     -0.004051
      8.05415      5.36943     -0.00000         0.003462     -0.003710     -0.002914
     10.73886     -0.00000     -2.68471         0.000146      0.002384      0.001832
      5.36943     -5.36943     -2.68472         0.010021     -0.019365      0.021285
     10.73886     -0.00000     -8.05415        -0.000316      0.001811     -0.001917
      2.68472      0.00000     -0.00000        -0.031406      0.027600      0.034438
     10.73886      2.68472     -5.36943         0.001550     -0.001358     -0.002592
 -----------------------------------------------------------------------------------
    total drift:                               -0.000155      0.001775      0.000384
```

## Frequencies at the wave vectors that the supercell holds, in THz

(−0.300, 0.050, 0.150): 2.17 2.65 5.32 8.77 9.10 10.31

(0.400, 0.100, 0.300): 2.55 2.81 5.06 9.03 9.33 10.21

(0.000, −0.500, 0.500): 2.58 2.58 6.44 9.34 9.34 9.75

(−0.400, 0.400, 0.200): 2.88 3.43 5.69 9.29 9.45 10.36

(−0.500, 0.250, −0.250): 3.08 3.60 5.79 9.32 9.79 10.31
